# More states and competing phases in DFT: CaAlSClO

DFT here is VASP in r²SCAN+rVV10.

S10, as DFT relaxed it:
P1; a 7.351, b 11.578, c 15.763, α 75.7, β 84.8, γ 76.1
Ca 0.915 0.723 0.676
Ca 0.279 0.207 0.268
Ca 0.422 0.776 0.525
Ca 0.691 0.288 0.474
Ca 0.157 0.220 0.741
Ca 0.120 0.546 0.267
Ca 0.672 0.194 0.749
Ca 0.634 0.533 0.253
Ca 0.496 0.534 0.749
Ca 0.459 0.871 0.255
Ca 0.323 0.875 0.749
Ca 0.866 0.007 0.330
Al 0.015 0.923 0.952
Al 0.058 0.113 0.060
Al 0.066 0.649 0.947
Al 0.008 0.389 0.055
Al 0.353 0.252 0.955
Al 0.392 0.448 0.054
Al 0.399 0.981 0.954
Al 0.346 0.720 0.052
Al 0.685 0.588 0.949
Al 0.731 0.778 0.055
Al 0.737 0.311 0.951
Al 0.677 0.052 0.059
S 0.133 0.054 0.195
S 0.992 0.017 0.815
S 0.964 0.394 0.192
S 0.162 0.676 0.813
S 0.446 0.398 0.191
S 0.337 0.342 0.819
S 0.309 0.722 0.188
S 0.475 0.022 0.817
S 0.800 0.732 0.192
S 0.645 0.691 0.815
S 0.615 0.072 0.192
S 0.825 0.354 0.814
Cl 0.684 0.819 0.395
Cl 0.114 0.903 0.606
Cl 0.014 0.155 0.401
Cl 0.249 0.592 0.612
Cl 0.541 0.143 0.398
Cl 0.437 0.249 0.613
Cl 0.859 0.480 0.393
Cl 0.590 0.899 0.614
Cl 0.393 0.475 0.393
Cl 0.721 0.593 0.605
Cl 0.193 0.827 0.388
Cl 0.917 0.246 0.612
O 0.254 0.356 0.023
O 0.258 0.869 0.983
O 0.933 0.783 0.982
O 0.930 0.270 0.024
O 0.592 0.688 0.022
O 0.595 0.200 0.986
O 0.264 0.115 0.989
O 0.262 0.605 0.019
O 0.922 0.023 0.026
O 0.925 0.537 0.983
O 0.599 0.449 0.983
O 0.595 0.935 0.025
Ca has 6 S/Cl at 2.69–2.95 Å; Al has 4 S/O at 1.80–2.16 Å.

The relaxation of S10 on the coarser k-mesh, printed by the script:
step   energy/eV  volume/Å³  force/(eV/Å)  pressure/GPa  cycles
   1  -607.37408   1262.747        0.0696         0.217       9
   2  -607.30245   1288.164        0.0809        -0.593      14
   3  -607.38205   1261.165         0.024         0.055      12

VASP's OSZICAR for S10, on the final 3×2×2 k-mesh:
       N       E                     dE             d eps       ncg     rms          rms(c)
DAV:   1    -0.607555537063E+03   -0.60756E+03   -0.12700E+01  5835   0.108E+01    0.675E+00
DAV:   2    -0.607550403729E+03    0.51333E-02   -0.89331E-01  6930   0.400E+00    0.508E+00
DAV:   3    -0.607521546818E+03    0.28857E-01   -0.15622E-01  7230   0.141E+00    0.353E+00
DAV:   4    -0.607523542183E+03   -0.19954E-02   -0.37015E-02  7440   0.734E-01    0.579E-01
DAV:   5    -0.607522010496E+03    0.15317E-02   -0.72043E-03  6780   0.280E-01    0.223E-01
DAV:   6    -0.607522190729E+03   -0.18023E-03   -0.40836E-03  7230   0.192E-01    0.134E-01
DAV:   7    -0.607522023209E+03    0.16752E-03   -0.79278E-04  6720   0.979E-02    0.546E-02
DAV:   8    -0.607522036192E+03   -0.12983E-04   -0.12761E-04  6495   0.286E-02
   1 F= -.60752204E+03 E0= -.60752204E+03  d E =-.340817E-13

S11, as DFT relaxed it:
P1; a 7.352, b 11.537, c 15.432, α 84.0, β 87.8, γ 76.4
Ca 0.901 0.664 0.682
Ca 0.283 0.257 0.259
Ca 0.471 0.757 0.499
Ca 0.142 0.325 0.511
Ca 0.136 0.176 0.755
Ca 0.140 0.593 0.263
Ca 0.657 0.152 0.742
Ca 0.709 0.419 0.327
Ca 0.469 0.496 0.746
Ca 0.473 0.906 0.257
Ca 0.323 0.831 0.751
Ca 0.949 0.938 0.268
Al 0.001 0.919 0.949
Al 0.050 0.128 0.056
Al 0.053 0.642 0.950
Al 0.999 0.404 0.056
Al 0.343 0.249 0.957
Al 0.384 0.464 0.056
Al 0.388 0.977 0.955
Al 0.330 0.738 0.053
Al 0.670 0.584 0.952
Al 0.721 0.792 0.058
Al 0.721 0.308 0.953
Al 0.669 0.068 0.062
S 0.151 0.091 0.187
S 0.978 0.983 0.811
S 0.971 0.433 0.192
S 0.150 0.647 0.816
S 0.454 0.442 0.192
S 0.330 0.314 0.822
S 0.261 0.782 0.183
S 0.469 0.994 0.821
S 0.795 0.762 0.193
S 0.634 0.657 0.818
S 0.634 0.101 0.198
S 0.804 0.324 0.817
Cl 0.711 0.869 0.396
Cl 0.158 0.792 0.606
Cl 0.999 0.228 0.384
Cl 0.184 0.481 0.626
Cl 0.457 0.288 0.404
Cl 0.390 0.166 0.619
Cl 0.951 0.529 0.408
Cl 0.612 0.854 0.627
Cl 0.429 0.603 0.382
Cl 0.662 0.553 0.599
Cl 0.218 0.916 0.390
Cl 0.900 0.214 0.615
O 0.244 0.366 0.026
O 0.244 0.871 0.980
O 0.918 0.785 0.982
O 0.918 0.279 0.025
O 0.575 0.700 0.023
O 0.581 0.203 0.992
O 0.250 0.119 0.984
O 0.249 0.613 0.022
O 0.909 0.032 0.023
O 0.911 0.538 0.985
O 0.585 0.451 0.985
O 0.582 0.944 0.029
Ca has 6 S/Cl at 2.68–2.98 Å; Al has 4 S/O at 1.79–2.17 Å.

The relaxation of S11 on the coarser k-mesh, printed by the script:
step   energy/eV  volume/Å³  force/(eV/Å)  pressure/GPa  cycles
   1  -607.36081   1266.409        0.0693         0.217       9
   2  -607.29218   1241.233        0.0721         1.101      11
   3  -607.36774   1266.171        0.0591          0.01      14
   4  -607.36461   1264.373        0.1153         -0.01      11
   5  -607.36966   1265.128         0.038         0.066      10

VASP's OSZICAR for S11, on the final 3×2×2 k-mesh:
       N       E                     dE             d eps       ncg     rms          rms(c)
DAV:   1    -0.607538186158E+03   -0.60754E+03   -0.12813E+01  5910   0.108E+01    0.679E+00
DAV:   2    -0.607527167754E+03    0.11018E-01   -0.88119E-01  6900   0.408E+00    0.507E+00
DAV:   3    -0.607498043496E+03    0.29124E-01   -0.16021E-01  7245   0.141E+00    0.351E+00
DAV:   4    -0.607500135670E+03   -0.20922E-02   -0.40282E-02  7425   0.758E-01    0.529E-01
DAV:   5    -0.607498639893E+03    0.14958E-02   -0.74748E-03  6885   0.296E-01    0.231E-01
DAV:   6    -0.607498808659E+03   -0.16877E-03   -0.42736E-03  7155   0.196E-01    0.139E-01
DAV:   7    -0.607498628691E+03    0.17997E-03   -0.87353E-04  6765   0.104E-01    0.535E-02
DAV:   8    -0.607498647605E+03   -0.18914E-04   -0.12912E-04  6240   0.285E-02    0.219E-02
DAV:   9    -0.607498647037E+03    0.56845E-06   -0.92127E-06  3945   0.185E-02
   1 F= -.60749865E+03 E0= -.60749865E+03  d E =-.253219E-38

S12, as DFT relaxed it:
P1; a 7.361, b 11.578, c 15.889, α 75.3, β 84.4, γ 76.3
Ca 0.812 0.804 0.758
Ca 0.931 0.808 0.262
Ca 0.000 0.562 0.487
Ca 0.745 0.045 0.532
Ca 0.233 0.994 0.684
Ca 0.756 0.149 0.261
Ca 0.639 0.143 0.754
Ca 0.273 0.122 0.269
Ca 0.468 0.489 0.750
Ca 0.103 0.470 0.263
Ca 0.985 0.463 0.757
Ca 0.512 0.614 0.334
Al 0.994 0.857 0.956
Al 0.035 0.049 0.057
Al 0.047 0.582 0.958
Al 0.991 0.320 0.059
Al 0.328 0.190 0.954
Al 0.368 0.380 0.064
Al 0.379 0.914 0.956
Al 0.318 0.657 0.062
Al 0.663 0.522 0.962
Al 0.702 0.714 0.062
Al 0.706 0.251 0.958
Al 0.649 0.988 0.061
S 0.781 0.653 0.196
S 0.961 0.961 0.823
S 0.603 0.990 0.198
S 0.139 0.622 0.822
S 0.089 0.002 0.193
S 0.304 0.283 0.818
S 0.955 0.321 0.195
S 0.478 0.944 0.822
S 0.434 0.328 0.200
S 0.651 0.611 0.826
S 0.264 0.670 0.196
S 0.783 0.293 0.822
Cl 0.309 0.436 0.405
Cl 0.748 0.519 0.623
Cl 0.513 0.089 0.398
Cl 0.910 0.169 0.620
Cl 0.177 0.745 0.397
Cl 0.040 0.863 0.614
Cl 0.705 0.743 0.406
Cl 0.232 0.518 0.621
Cl 0.995 0.090 0.396
Cl 0.436 0.172 0.612
Cl 0.835 0.439 0.398
Cl 0.569 0.862 0.622
O 0.235 0.291 0.026
O 0.233 0.805 0.990
O 0.906 0.718 0.988
O 0.905 0.206 0.025
O 0.563 0.626 0.030
O 0.567 0.137 0.989
O 0.242 0.051 0.988
O 0.237 0.537 0.032
O 0.896 0.957 0.029
O 0.904 0.470 0.992
O 0.574 0.384 0.994
O 0.570 0.871 0.029
Ca has 6 S/Cl at 2.69–2.96 Å; Al has 4 S/O at 1.80–2.16 Å.

The relaxation of S12 on the coarser k-mesh, printed by the script:
step   energy/eV  volume/Å³  force/(eV/Å)  pressure/GPa  cycles
   1  -607.37124   1272.653        0.0679         0.216       9
   2   -607.3072   1247.365        0.0803         1.113      11
   3  -607.38015   1271.249        0.0193         0.053      14

VASP's OSZICAR for S12, on the final 3×2×2 k-mesh:
       N       E                     dE             d eps       ncg     rms          rms(c)
DAV:   1    -0.607555193512E+03   -0.60756E+03   -0.12748E+01  5910   0.108E+01    0.677E+00
DAV:   2    -0.607546089860E+03    0.91037E-02   -0.88339E-01  6960   0.402E+00    0.508E+00
DAV:   3    -0.607516901101E+03    0.29189E-01   -0.15634E-01  7140   0.136E+00    0.349E+00
DAV:   4    -0.607518905071E+03   -0.20040E-02   -0.35453E-02  7455   0.714E-01    0.566E-01
DAV:   5    -0.607517406882E+03    0.14982E-02   -0.65061E-03  6840   0.265E-01    0.202E-01
DAV:   6    -0.607517579249E+03   -0.17237E-03   -0.39900E-03  7290   0.184E-01    0.124E-01
DAV:   7    -0.607517414952E+03    0.16430E-03   -0.93620E-04  6720   0.102E-01    0.479E-02
DAV:   8    -0.607517431744E+03   -0.16792E-04   -0.10405E-04  5865   0.250E-02
   1 F= -.60751743E+03 E0= -.60751743E+03  d E =-.183589E-22

S13, as DFT relaxed it:
P1; a 7.364, b 11.431, c 16.229, α 71.1, β 84.4, γ 77.3
Ca 0.819 0.818 0.749
Ca 0.992 0.769 0.254
Ca 0.980 0.460 0.510
Ca 0.772 0.099 0.511
Ca 0.257 0.012 0.681
Ca 0.778 0.128 0.246
Ca 0.648 0.154 0.748
Ca 0.343 0.005 0.295
Ca 0.452 0.500 0.742
Ca 0.093 0.407 0.262
Ca 0.971 0.479 0.754
Ca 0.532 0.586 0.322
Al 0.002 0.844 0.949
Al 0.042 0.028 0.048
Al 0.056 0.571 0.946
Al 0.992 0.302 0.045
Al 0.332 0.176 0.947
Al 0.370 0.351 0.060
Al 0.389 0.898 0.951
Al 0.331 0.629 0.054
Al 0.668 0.510 0.952
Al 0.717 0.685 0.058
Al 0.704 0.238 0.952
Al 0.662 0.960 0.058
S 0.805 0.630 0.191
S 0.975 0.970 0.816
S 0.650 0.947 0.194
S 0.142 0.636 0.810
S 0.108 0.996 0.180
S 0.297 0.282 0.810
S 0.881 0.343 0.161
S 0.495 0.945 0.818
S 0.405 0.266 0.199
S 0.639 0.620 0.816
S 0.289 0.619 0.190
S 0.769 0.302 0.816
Cl 0.268 0.762 0.369
Cl 0.721 0.538 0.619
Cl 0.580 0.048 0.396
Cl 0.949 0.212 0.614
Cl 0.788 0.676 0.398
Cl 0.048 0.907 0.604
Cl 0.785 0.370 0.404
Cl 0.203 0.525 0.611
Cl 0.036 0.110 0.372
Cl 0.468 0.204 0.600
Cl 0.267 0.423 0.399
Cl 0.584 0.896 0.615
O 0.236 0.271 0.017
O 0.241 0.785 0.982
O 0.913 0.700 0.981
O 0.910 0.187 0.013
O 0.575 0.602 0.023
O 0.569 0.117 0.985
O 0.248 0.031 0.980
O 0.244 0.515 0.022
O 0.906 0.933 0.023
O 0.915 0.455 0.966
O 0.576 0.366 0.990
O 0.578 0.846 0.026
Ca has 6 or 7 S/Cl at 2.63–3.07 Å; Al has 4 S/O at 1.77–2.17 Å.

The relaxation of S13 on the coarser k-mesh, printed by the script:
step   energy/eV  volume/Å³  force/(eV/Å)  pressure/GPa  cycles
   1  -607.44692   1262.075        0.0831         0.209      11
   2  -607.39095   1236.994        0.1206          1.04      12
   3  -607.45679   1260.083        0.0219         0.028      13

VASP's OSZICAR for S13, on the final 3×2×2 k-mesh:
       N       E                     dE             d eps       ncg     rms          rms(c)
DAV:   1    -0.607539621237E+03   -0.60754E+03   -0.12781E+01  5895   0.108E+01    0.679E+00
DAV:   2    -0.607533255626E+03    0.63656E-02   -0.88327E-01  6975   0.403E+00    0.510E+00
DAV:   3    -0.607504458077E+03    0.28798E-01   -0.15293E-01  6990   0.139E+00    0.350E+00
DAV:   4    -0.607505651708E+03   -0.11936E-02   -0.37408E-02  7410   0.722E-01    0.491E-01
DAV:   5    -0.607504932619E+03    0.71909E-03   -0.50053E-03  7050   0.247E-01    0.202E-01
DAV:   6    -0.607505012581E+03   -0.79963E-04   -0.31511E-03  7050   0.168E-01    0.140E-01
DAV:   7    -0.607504891392E+03    0.12119E-03   -0.66858E-04  6750   0.952E-02    0.590E-02
DAV:   8    -0.607504912704E+03   -0.21312E-04   -0.14011E-04  6330   0.307E-02    0.263E-02
DAV:   9    -0.607504908835E+03    0.38682E-05   -0.12131E-05  3945   0.232E-02
   1 F= -.60750491E+03 E0= -.60750491E+03  d E =-.216586E-18

S14, as DFT relaxed it:
P1; a 7.427, b 11.292, c 16.416, α 108.4, β 97.0, γ 102.0
Ca 0.364 0.420 0.286
Ca 0.919 0.985 0.748
Ca 0.778 0.055 0.495
Ca 0.633 0.400 0.511
Ca 0.859 0.384 0.295
Ca 0.723 0.638 0.762
Ca 0.238 0.077 0.253
Ca 0.272 0.710 0.714
Ca 0.104 0.735 0.277
Ca 0.035 0.346 0.748
Ca 0.614 0.769 0.266
Ca 0.427 0.092 0.685
Al 0.057 0.215 0.055
Al 0.063 0.930 0.958
Al 0.117 0.488 0.057
Al 0.016 0.662 0.964
Al 0.392 0.877 0.056
Al 0.396 0.599 0.948
Al 0.443 0.157 0.059
Al 0.349 0.324 0.952
Al 0.729 0.544 0.061
Al 0.732 0.266 0.948
Al 0.772 0.820 0.064
Al 0.683 0.992 0.954
S 0.756 0.187 0.813
S 0.527 0.220 0.200
S 0.608 0.871 0.816
S 0.760 0.549 0.197
S 0.069 0.831 0.824
S 0.899 0.887 0.202
S 0.859 0.506 0.850
S 0.039 0.224 0.188
S 0.378 0.541 0.807
S 0.288 0.559 0.186
S 0.245 0.195 0.818
S 0.385 0.878 0.186
Cl 0.150 0.871 0.634
Cl 0.635 0.241 0.608
Cl 0.487 0.586 0.608
Cl 0.797 0.233 0.407
Cl 0.652 0.933 0.605
Cl 0.687 0.540 0.406
Cl 0.433 0.907 0.392
Cl 0.914 0.861 0.404
Cl 0.949 0.520 0.641
Cl 0.297 0.278 0.402
Cl 0.116 0.176 0.605
Cl 0.168 0.577 0.382
O 0.268 0.717 0.984
O 0.284 0.240 0.025
O 0.960 0.328 0.021
O 0.946 0.810 0.998
O 0.602 0.384 0.986
O 0.620 0.905 0.026
O 0.294 0.993 0.024
O 0.273 0.469 0.980
O 0.937 0.052 0.984
O 0.966 0.586 0.044
O 0.622 0.655 0.025
O 0.614 0.142 0.990
Ca has 5 to 7 S/Cl at 2.64–3.18 Å; Al has 4 S/O at 1.78–2.20 Å.

The relaxation of S14 on the coarser k-mesh, printed by the script:
step   energy/eV  volume/Å³  force/(eV/Å)  pressure/GPa  cycles
   1  -607.45588   1256.853        0.0844         0.208      10
   2  -607.40324   1231.875        0.2251         0.912      12
   3  -607.46593    1250.58        0.0625         0.106      13
   4  -607.45317   1255.336        0.2224        -0.229      11
   5  -607.46869   1251.749        0.0332         0.059      12

VASP's OSZICAR for S14, on the final 3×3×2 k-mesh:
       N       E                     dE             d eps       ncg     rms          rms(c)
DAV:   1    -0.607554683554E+03   -0.60755E+03   -0.12956E+01  7425   0.108E+01    0.685E+00
DAV:   2    -0.607539043776E+03    0.15640E-01   -0.86292E-01  8640   0.416E+00    0.511E+00
DAV:   3    -0.607510998088E+03    0.28046E-01   -0.15012E-01  8895   0.138E+00    0.360E+00
DAV:   4    -0.607511691639E+03   -0.69355E-03   -0.38573E-02  9090   0.718E-01    0.358E-01
DAV:   5    -0.607510890561E+03    0.80108E-03   -0.55148E-03  8580   0.279E-01    0.220E-01
DAV:   6    -0.607511002948E+03   -0.11239E-03   -0.34242E-03  8970   0.177E-01    0.156E-01
DAV:   7    -0.607510850132E+03    0.15282E-03   -0.76164E-04  8280   0.104E-01    0.743E-02
DAV:   8    -0.607510875637E+03   -0.25504E-04   -0.21153E-04  8520   0.386E-02    0.297E-02
DAV:   9    -0.607510868316E+03    0.73209E-05   -0.23197E-05  5400   0.291E-02
   1 F= -.60751087E+03 E0= -.60751087E+03  d E =-.347800E-35

S15, as DFT relaxed it:
P1; a 7.425, b 11.352, c 15.800, α 83.5, β 77.4, γ 77.6
Ca 0.517 0.650 0.701
Ca 0.480 0.591 0.268
Ca 0.198 0.729 0.508
Ca 0.592 0.397 0.506
Ca 0.676 0.222 0.735
Ca 0.407 0.956 0.262
Ca 0.224 0.139 0.750
Ca 0.940 0.843 0.307
Ca 0.020 0.504 0.757
Ca 0.721 0.215 0.294
Ca 0.937 0.865 0.747
Ca 0.164 0.317 0.265
Al 0.842 0.256 0.964
Al 0.838 0.474 0.065
Al 0.891 0.981 0.970
Al 0.796 0.750 0.067
Al 0.170 0.599 0.955
Al 0.185 0.809 0.063
Al 0.211 0.323 0.954
Al 0.127 0.082 0.072
Al 0.510 0.932 0.954
Al 0.505 0.150 0.054
Al 0.559 0.658 0.956
Al 0.459 0.423 0.050
S 0.303 0.494 0.169
S 0.579 0.009 0.820
S 0.265 0.796 0.188
S 0.711 0.673 0.824
S 0.724 0.777 0.206
S 0.879 0.305 0.827
S 0.514 0.164 0.188
S 0.101 0.962 0.855
S 0.067 0.106 0.211
S 0.183 0.660 0.819
S 0.825 0.433 0.204
S 0.325 0.336 0.816
Cl 0.564 0.630 0.425
Cl 0.856 0.750 0.616
Cl 0.094 0.629 0.384
Cl 0.765 0.443 0.635
Cl 0.905 0.272 0.412
Cl 0.991 0.093 0.648
Cl 0.408 0.357 0.381
Cl 0.312 0.837 0.625
Cl 0.625 0.999 0.377
Cl 0.288 0.523 0.612
Cl 0.138 0.932 0.407
Cl 0.490 0.201 0.607
O 0.050 0.714 0.030
O 0.060 0.216 0.002
O 0.740 0.125 0.994
O 0.717 0.626 0.034
O 0.379 0.047 0.029
O 0.406 0.552 0.975
O 0.066 0.465 0.992
O 0.039 0.957 0.050
O 0.712 0.381 0.025
O 0.725 0.882 0.998
O 0.405 0.800 0.985
O 0.394 0.296 0.015
Ca has 5 to 7 S/Cl at 2.63–3.20 Å; Al has 4 S/O at 1.77–2.19 Å.

The relaxation of S15 on the coarser k-mesh, printed by the script:
step   energy/eV  volume/Å³  force/(eV/Å)  pressure/GPa  cycles
   1  -607.38553   1270.255        0.0839         0.214       9
   2  -607.34999   1245.416        0.0717         0.922      12
   3  -607.39932   1266.157        0.0218         0.025      13

VASP's OSZICAR for S15, on the final 3×2×2 k-mesh:
       N       E                     dE             d eps       ncg     rms          rms(c)
DAV:   1    -0.607538152612E+03   -0.60754E+03   -0.12815E+01  5880   0.109E+01    0.685E+00
DAV:   2    -0.607531411022E+03    0.67416E-02   -0.86387E-01  7050   0.404E+00    0.514E+00
DAV:   3    -0.607503875025E+03    0.27536E-01   -0.13487E-01  7065   0.133E+00    0.359E+00
DAV:   4    -0.607503645379E+03    0.22965E-03   -0.35041E-02  6975   0.631E-01    0.258E-01
DAV:   5    -0.607503453188E+03    0.19219E-03   -0.39186E-03  6960   0.256E-01    0.208E-01
DAV:   6    -0.607503495023E+03   -0.41834E-04   -0.12026E-03  7035   0.102E-01    0.157E-01
DAV:   7    -0.607503470837E+03    0.24186E-04   -0.32686E-04  6675   0.685E-02    0.713E-02
DAV:   8    -0.607503493323E+03   -0.22487E-04   -0.71147E-05  5100   0.239E-02    0.237E-02
DAV:   9    -0.607503484154E+03    0.91690E-05   -0.18059E-05  4035   0.304E-02
   1 F= -.60750348E+03 E0= -.60750348E+03  d E =-.133147E-28

S16, as DFT relaxed it:
P1; a 7.425, b 11.397, c 15.544, α 82.1, β 78.0, γ 76.7
Ca 0.443 0.980 0.773
Ca 0.626 0.635 0.777
Ca 0.424 0.085 0.178
Ca 0.550 0.803 0.019
Ca 0.928 0.389 0.002
Ca 0.834 0.172 0.824
Ca 0.632 0.569 0.252
Ca 0.824 0.224 0.251
Ca 0.114 0.665 0.772
Ca 0.273 0.326 0.763
Ca 0.977 0.891 0.241
Ca 0.159 0.538 0.238
Al 0.198 0.752 0.447
Al 0.144 0.026 0.451
Al 0.823 0.901 0.561
Al 0.769 0.176 0.561
Al 0.532 0.083 0.451
Al 0.478 0.357 0.453
Al 0.156 0.233 0.558
Al 0.107 0.512 0.560
Al 0.856 0.416 0.460
Al 0.820 0.689 0.453
Al 0.484 0.575 0.556
Al 0.442 0.846 0.552
S 0.114 0.054 0.314
S 0.631 0.039 0.316
S 0.317 0.828 0.688
S 0.799 0.832 0.699
S 0.455 0.374 0.314
S 0.935 0.387 0.324
S 0.621 0.173 0.697
S 0.149 0.152 0.692
S 0.815 0.705 0.315
S 0.283 0.719 0.309
S 0.981 0.496 0.698
S 0.464 0.507 0.692
Cl 0.726 0.899 0.122
Cl 0.127 0.174 0.906
Cl 0.238 0.949 0.100
Cl 0.623 0.009 0.908
Cl 0.687 0.238 0.102
Cl 0.148 0.270 0.125
Cl 0.700 0.392 0.884
Cl 0.221 0.468 0.897
Cl 0.455 0.590 0.107
Cl 0.814 0.663 0.908
Cl 0.926 0.568 0.113
Cl 0.345 0.782 0.895
O 0.945 0.789 0.485
O 0.271 0.876 0.480
O 0.921 0.035 0.527
O 0.597 0.950 0.525
O 0.278 0.122 0.482
O 0.605 0.207 0.485
O 0.253 0.368 0.527
O 0.925 0.281 0.530
O 0.603 0.455 0.487
O 0.932 0.540 0.492
O 0.588 0.704 0.518
O 0.259 0.618 0.521
Ca has 5 to 7 S/Cl at 2.66–3.20 Å; Al has 4 S/O at 1.79–2.17 Å.

The relaxation of S16 on the coarser k-mesh, printed by the script:
step   energy/eV  volume/Å³  force/(eV/Å)  pressure/GPa  cycles
   1  -607.38014   1248.451        0.0656         0.225       9
   2  -607.32738   1223.638        0.0717         1.042      11
   3  -607.39095   1246.536        0.0313         0.007      13

VASP's OSZICAR for S16, on the final 3×2×2 k-mesh:
       N       E                     dE             d eps       ncg     rms          rms(c)
DAV:   1    -0.607563934472E+03   -0.60756E+03   -0.12820E+01  5865   0.108E+01    0.678E+00
DAV:   2    -0.607552534257E+03    0.11400E-01   -0.91561E-01  6960   0.410E+00    0.509E+00
DAV:   3    -0.607522174279E+03    0.30360E-01   -0.15876E-01  7125   0.144E+00    0.355E+00
DAV:   4    -0.607523046715E+03   -0.87244E-03   -0.42350E-02  7425   0.753E-01    0.473E-01
DAV:   5    -0.607522167537E+03    0.87918E-03   -0.70454E-03  7005   0.289E-01    0.227E-01
DAV:   6    -0.607522164977E+03    0.25603E-05   -0.29352E-03  7275   0.161E-01    0.146E-01
DAV:   7    -0.607522064381E+03    0.10060E-03   -0.64684E-04  6720   0.901E-02    0.594E-02
DAV:   8    -0.607522073707E+03   -0.93265E-05   -0.89939E-05  5460   0.267E-02
   1 F= -.60752207E+03 E0= -.60752207E+03  d E =-.828385E-12

S1084, as DFT relaxed it:
P21; a 4.886, b 4.378, c 8.938, α 90.0, β 92.1, γ 90.0
Ca 2a 0.747 0.734 0.826
Al 2a 0.713 0.029 0.491
S 2a 0.994 0.759 0.338
Cl 2a 0.744 0.233 0.029
O 2a 0.524 0.773 0.599
Ca has 7 S/Cl/O at 2.27–3.03 Å; Al has 4 S/O at 1.75–2.30 Å.

The relaxation of S1084 on the coarser k-mesh, printed by the script:
step   energy/eV  volume/Å³  force/(eV/Å)  pressure/GPa  cycles
   1  -101.02473    191.082        0.1148         0.263       9
   2  -101.01075    194.924        0.1131        -0.867      13
   3  -101.02678    191.067        0.0071         0.045      11

VASP's OSZICAR for S1084, on the final 5×5×3 k-mesh:
       N       E                     dE             d eps       ncg     rms          rms(c)
DAV:   1    -0.101039832656E+03   -0.10104E+03   -0.22595E+00  3440   0.151E+01    0.290E+00
DAV:   2    -0.101028971641E+03    0.10861E-01   -0.11533E-01  3920   0.362E+00    0.208E+00
DAV:   3    -0.101028021099E+03    0.95054E-03   -0.47257E-02  3976   0.189E+00    0.103E+00
DAV:   4    -0.101027403091E+03    0.61801E-03   -0.12066E-02  3840   0.113E+00    0.341E-01
DAV:   5    -0.101027435403E+03   -0.32312E-04   -0.20202E-03  3592   0.296E-01    0.948E-02
DAV:   6    -0.101027287227E+03    0.14818E-03   -0.12743E-03  3696   0.368E-01    0.522E-02
DAV:   7    -0.101027278519E+03    0.87084E-05   -0.18327E-04  3624   0.111E-01    0.292E-02
DAV:   8    -0.101027277079E+03    0.14400E-05   -0.38147E-05  3456   0.455E-02    0.976E-03
DAV:   9    -0.101027278522E+03   -0.14432E-05   -0.23998E-06  2152   0.160E-02
   1 F= -.10102728E+03 E0= -.10102728E+03  d E =-.180870E-17

S2584, as DFT relaxed it:
Pmmn (origin choice 1); a 3.320, b 3.564, c 14.189, α 90.0, β 90.0, γ 90.0
Ca 2a 0.500 0.500 0.798
Al 2b 0.500 0.000 0.559
S 2a 0.500 0.500 0.319
Cl 2a 0.000 0.000 0.904
O 2a 0.000 0.000 0.474
Ca has 8 S/Cl at 2.87–2.94 Å; Al has 6 S/O at 1.84–2.40 Å.

The relaxation of S2584 on the coarser k-mesh, printed by the script:
step   energy/eV  volume/Å³  force/(eV/Å)  pressure/GPa  cycles
   1  -100.40064    167.359        0.0772          0.53       9
   2  -100.39454    170.725        0.0698        -0.701      14
   3  -100.40233    167.903        0.0083         0.095      11

VASP's OSZICAR for S2584, on the final 7×7×2 k-mesh:
       N       E                     dE             d eps       ncg     rms          rms(c)
DAV:   1    -0.100431683359E+03   -0.10043E+03   -0.23228E+00  4616   0.131E+01    0.292E+00
DAV:   2    -0.100422482894E+03    0.92005E-02   -0.98304E-02  5120   0.292E+00    0.198E+00
DAV:   3    -0.100419102055E+03    0.33808E-02   -0.12693E-02  4896   0.811E-01    0.129E+00
DAV:   4    -0.100418780070E+03    0.32198E-03   -0.26527E-03  5072   0.455E-01    0.436E-02
DAV:   5    -0.100418793851E+03   -0.13781E-04   -0.28982E-04  4640   0.123E-01    0.459E-02
DAV:   6    -0.100418795395E+03   -0.15436E-05   -0.53539E-05  4712   0.522E-02    0.326E-02
DAV:   7    -0.100418797678E+03   -0.22831E-05   -0.52257E-06  3288   0.256E-02
   1 F= -.10041880E+03 E0= -.10041880E+03  d E =-.143671E-16
